# Searches of neighbouring compositions: Ca3Sc2Cr2S3F18

DFT here is VASP in r²SCAN+rVV10. “The potential” is a learned interatomic potential.

Ca2ScCrS2F9, as DFT relaxed it:
P1; a 6.757, b 7.693, c 9.569, α 100.9, β 104.6, γ 105.7
Ca 0.381 0.152 0.395
Ca 0.686 0.426 0.147
Ca 0.395 0.658 0.347
Ca 0.698 0.930 0.135
Sc 0.124 0.997 0.969
Sc 0.982 0.838 0.520
Cr 0.986 0.328 0.489
Cr 0.115 0.493 0.974
S 0.659 0.506 0.712
S 0.741 0.346 0.852
S 0.192 0.406 0.748
S 0.460 0.635 0.782
F 0.482 0.925 0.275
F 0.059 0.548 0.165
F 0.109 0.947 0.746
F 0.838 0.243 0.272
F 0.730 0.218 0.524
F 0.244 0.418 0.444
F 0.433 0.595 0.089
F 0.043 0.092 0.469
F 0.131 0.736 0.955
F 0.507 0.398 0.305
F 0.098 0.014 0.179
F 0.141 0.266 0.011
F 0.811 0.743 0.290
F 0.810 0.942 0.930
F 0.697 0.804 0.540
F 0.264 0.869 0.474
F 0.458 0.098 0.041
F 0.951 0.567 0.499
Ca has 7 S/F at 2.16–2.91 Å; Sc has 6 F at 1.94–2.09 Å; Cr has 6 S/F at 1.85–2.38 Å; S–S contacts of 2.04–2.06 Å.

The relaxation of Ca2ScCrS2F9 on the coarser k-mesh, printed by the script:
step   energy/eV  volume/Å³  force/(eV/Å)  pressure/GPa  cycles
   1  -290.83588    448.876        0.1952         -0.07      21
   2  -290.82657    439.949        0.2203         0.732      13
   3  -290.84189    442.769        0.1275         0.242      13
   4  -290.84625    445.396        0.1107        -0.135      13
   5  -290.85136    445.378        0.0216         0.079      12

VASP's OSZICAR for Ca2ScCrS2F9, on the final 4×3×3 k-mesh:
       N       E                     dE             d eps       ncg     rms          rms(c)
DAV:   1     0.603030542885E+04    0.60303E+04   -0.11225E+05 12784   0.191E+03
DAV:   2     0.107988936497E+04   -0.49504E+04   -0.47347E+04 17192   0.109E+03
DAV:   3    -0.181586900760E+03   -0.12615E+04   -0.11799E+04 23232   0.564E+02
DAV:   4    -0.393174949866E+03   -0.21159E+03   -0.20676E+03 23712   0.301E+02
DAV:   5    -0.420119801867E+03   -0.26945E+02   -0.26452E+02 23712   0.107E+02
DAV:   6    -0.424808456103E+03   -0.46887E+01   -0.45864E+01 23712   0.471E+01    0.489E+01
DAV:   7    -0.300184490579E+03    0.12462E+03   -0.63596E+01 20392   0.752E+01    0.270E+01
DAV:   8    -0.294061571365E+03    0.61229E+01   -0.23070E+01 23128   0.333E+01    0.206E+01
DAV:   9    -0.290423436950E+03    0.36381E+01   -0.19959E+01 22752   0.267E+01    0.152E+01
DAV:  10    -0.290748949191E+03   -0.32551E+00   -0.46067E+00 23104   0.143E+01    0.952E+00
DAV:  11    -0.290820066741E+03   -0.71118E-01   -0.15688E+00 22680   0.970E+00    0.220E+00
DAV:  12    -0.290879427764E+03   -0.59361E-01   -0.51142E-01 22784   0.479E+00    0.121E+00
DAV:  13    -0.290862036386E+03    0.17391E-01   -0.67313E-02 22824   0.250E+00    0.669E-01
DAV:  14    -0.290858775573E+03    0.32608E-02   -0.25502E-02 22144   0.109E+00    0.392E-01
DAV:  15    -0.290858807576E+03   -0.32003E-04   -0.61048E-03 22800   0.699E-01    0.227E-01
DAV:  16    -0.290858895748E+03   -0.88173E-04   -0.54521E-03 21304   0.589E-01    0.118E-01
DAV:  17    -0.290858612446E+03    0.28330E-03   -0.17959E-03 22400   0.391E-01    0.636E-02
DAV:  18    -0.290858613708E+03   -0.12617E-05   -0.72263E-04 22640   0.186E-01    0.380E-02
DAV:  19    -0.290858618151E+03   -0.44434E-05   -0.12177E-04 17392   0.120E-01    0.243E-02
DAV:  20    -0.290858627954E+03   -0.98029E-05   -0.40357E-05 13336   0.521E-02    0.122E-02
DAV:  21    -0.290858631681E+03   -0.37272E-05   -0.98486E-06 10616   0.430E-02
   1 F= -.29085863E+03 E0= -.29085863E+03  d E =-.256374E-33  mag=     6.0000

Cr2S3, as DFT relaxed it:
R-3; a 5.998, b 5.998, c 16.790, α 90.0, β 90.0, γ 120.0
Cr 6c 0.000 0.000 0.322
Cr 3b 0.333 0.667 0.167
Cr 3a 0.000 0.000 0.000
S 18f 0.323 0.979 0.079
Cr has 6 S at 2.38–2.43 Å.

The relaxation of Cr2S3 on the coarser k-mesh, printed by the script:
step   energy/eV  volume/Å³  force/(eV/Å)  pressure/GPa  cycles
   1  -123.42515    176.871        0.0221        -1.056      21
   2   -123.4252    173.354        0.1774          0.43      14
   3  -123.43554    173.686          0.12         0.431      11
   4  -123.43889    174.534         0.022         0.083      11
   5  -123.43882    174.358        0.0116         0.164      11

VASP's OSZICAR for Cr2S3, on the final 5×5×4 k-mesh:
       N       E                     dE             d eps       ncg     rms          rms(c)
DAV:   1     0.175068334365E+04    0.17507E+04   -0.45644E+04 13868   0.205E+03
DAV:   2     0.127671949815E+03   -0.16230E+04   -0.15648E+04 18149   0.117E+03
DAV:   3    -0.129641689471E+03   -0.25731E+03   -0.24054E+03 19987   0.542E+02
DAV:   4    -0.163081501960E+03   -0.33440E+02   -0.31295E+02 20291   0.213E+02
DAV:   5    -0.167854352837E+03   -0.47729E+01   -0.44205E+01 20232   0.613E+01
DAV:   6    -0.169014706291E+03   -0.11604E+01   -0.10709E+01 19968   0.233E+01    0.390E+01
DAV:   7    -0.120309554192E+03    0.48705E+02   -0.74347E+01 17776   0.144E+02    0.172E+01
DAV:   8    -0.122560244542E+03   -0.22507E+01   -0.17272E+01 19520   0.479E+01    0.149E+01
DAV:   9    -0.123166082878E+03   -0.60584E+00   -0.16043E+00 19113   0.195E+01    0.111E+01
DAV:  10    -0.123295426631E+03   -0.12934E+00   -0.12068E+00 19528   0.158E+01    0.459E+00
DAV:  11    -0.123413875686E+03   -0.11845E+00   -0.27063E-01 19048   0.798E+00    0.190E+00
DAV:  12    -0.123443883863E+03   -0.30008E-01   -0.61227E-02 18760   0.597E+00    0.967E-01
DAV:  13    -0.123443592864E+03    0.29100E-03   -0.16627E-02 19816   0.236E+00    0.420E-01
DAV:  14    -0.123442732219E+03    0.86064E-03   -0.71690E-03 17320   0.108E+00    0.148E-01
DAV:  15    -0.123442615719E+03    0.11650E-03   -0.21610E-03 19704   0.598E-01    0.978E-02
DAV:  16    -0.123442594661E+03    0.21058E-04   -0.23854E-04 18368   0.204E-01    0.626E-02
DAV:  17    -0.123442580270E+03    0.14391E-04   -0.55395E-05 16976   0.166E-01    0.332E-02
DAV:  18    -0.123442603633E+03   -0.23363E-04   -0.38309E-05 13272   0.118E-01    0.128E-02
DAV:  19    -0.123442608974E+03   -0.53410E-05   -0.24449E-05 11136   0.495E-02    0.765E-03
DAV:  20    -0.123442608072E+03    0.90151E-06   -0.18876E-06  8512   0.350E-02
   1 F= -.12344261E+03 E0= -.12344261E+03  d E =-.106926E-19  mag=    12.0000

ScF3, as DFT relaxed it:
Pm-3m; a 4.020, b 4.020, c 4.020, α 90.0, β 90.0, γ 90.0
Sc 1a 0.000 0.000 0.000
F 3d 0.500 0.000 0.000
Sc has 6 F at 2.01 Å.

The relaxation of ScF3 on the coarser k-mesh, printed by the script:
step  energy/eV  volume/Å³  force/(eV/Å)  pressure/GPa  cycles
   1   -39.0897     65.407             0        -0.666       8
   2  -39.09026      64.97             0         0.003      13

VASP's OSZICAR for ScF3, on the final 6×6×6 k-mesh:
       N       E                     dE             d eps       ncg     rms          rms(c)
DAV:   1    -0.391117558429E+02   -0.39112E+02   -0.61079E-01  1632   0.141E+01    0.864E-01
DAV:   2    -0.390919111793E+02    0.19845E-01   -0.29354E-02  2064   0.333E+00    0.335E-01
DAV:   3    -0.390914328415E+02    0.47834E-03   -0.44104E-03  1808   0.729E-01    0.169E-01
DAV:   4    -0.390912915753E+02    0.14127E-03   -0.81112E-04  2288   0.373E-01    0.416E-02
DAV:   5    -0.390912138432E+02    0.77732E-04   -0.10430E-04  2256   0.118E-01    0.235E-02
DAV:   6    -0.390912141220E+02   -0.27888E-06   -0.15145E-05  2304   0.779E-02    0.347E-03
DAV:   7    -0.390912017815E+02    0.12341E-04   -0.58770E-07  1248   0.807E-03    0.146E-03
DAV:   8    -0.390911996661E+02    0.21154E-05   -0.19181E-07  1312   0.615E-03    0.175E-04
DAV:   9    -0.390911992867E+02    0.37937E-06   -0.67053E-08  1008   0.404E-03
   1 F= -.39091199E+02 E0= -.39091199E+02  d E =-.122971E-53

The lowest states of the two searches for Ca4Sc2Cr2S3F20, in the potential:
group  atoms  Å³/atom  meV/atom
P1        62    15.79       0.0
P1        62    14.87       6.4
P1        62    15.26       8.6
P1        62    14.95       9.1
P1        62    14.96      10.0
P1        62    14.92      10.0
P1        31    15.26      23.5
P1        62    14.79      24.5
P1        31    15.29      24.5
P1        62    15.11      24.7
P1        31    15.03      24.8
P1        31    14.56      25.2

The lowest of them:
P1; a 7.059, b 7.327, c 19.307, α 84.0, β 80.4, γ 89.4
Ca 0.570 0.295 0.016
Ca 0.083 0.184 0.985
Ca 0.692 0.481 0.697
Ca 0.897 0.256 0.274
Ca 0.042 0.657 0.982
Ca 0.528 0.825 0.013
Ca 0.168 0.786 0.703
Ca 0.573 0.686 0.313
Sc 0.088 0.755 0.278
Sc 0.657 0.924 0.736
Sc 0.422 0.169 0.265
Sc 0.225 0.260 0.727
Cr 0.872 0.990 0.869
Cr 0.255 0.499 0.128
Cr 0.401 0.546 0.858
Cr 0.775 0.928 0.141
S 0.260 0.893 0.523
S 0.554 0.558 0.473
S 0.066 0.940 0.454
S 0.299 0.615 0.535
S 0.805 0.896 0.517
S 0.768 0.614 0.527
F 0.742 0.172 0.694
F 0.412 0.380 0.786
F 0.581 0.366 0.296
F 0.178 0.263 0.312
F 0.879 0.563 0.313
F 0.267 0.608 0.212
F 0.054 0.475 0.705
F 0.434 0.378 0.655
F 0.499 0.768 0.679
F 0.374 0.701 0.932
F 0.639 0.026 0.834
F 0.091 0.943 0.914
F 0.009 0.418 0.173
F 0.959 0.093 0.094
F 0.238 0.384 0.045
F 0.620 0.663 0.796
F 0.960 0.817 0.193
F 0.779 0.767 0.924
F 0.375 0.078 0.989
F 0.201 0.720 0.073
F 0.382 0.031 0.751
F 0.266 0.967 0.241
F 0.907 0.944 0.319
F 0.258 0.668 0.346
F 0.700 0.107 0.211
F 0.855 0.771 0.674
F 0.927 0.880 0.784
F 0.013 0.198 0.816
F 0.783 0.101 0.954
F 0.237 0.690 0.808
F 0.565 0.402 0.906
F 0.602 0.764 0.200
F 0.512 0.550 0.079
F 0.819 0.782 0.064
F 0.141 0.092 0.667
F 0.370 0.288 0.171
F 0.176 0.431 0.909
F 0.863 0.410 0.008
F 0.581 0.032 0.093
F 0.498 0.981 0.336
Ca has 6 to 8 S/F at 2.17–3.28 Å; Sc has 6 or 7 F at 1.94–2.26 Å; Cr has 6 F at 1.85–1.99 Å; S–S contacts of 2.04–2.07 Å.

The lowest states of the two searches for Ca2Sc2Cr2S3F16, in the potential:
group  atoms  Å³/atom  meV/atom
P1        50    14.82       0.0
P1        50    14.27       2.6
P1        50    14.57       5.2
P1        50    14.53       6.3
P1        50    14.66       7.3
P1        50    14.97       7.3
P21       50    14.24      26.2
P1        50    14.12      27.5
P1        50    14.30      27.9
P1        50    14.19      28.5
P1        50    14.85      28.9
P1        50    13.92      29.5

The lowest of them:
P1; a 8.610, b 9.693, c 10.589, α 63.5, β 85.2, γ 70.1
Ca 0.445 0.591 0.100
Ca 0.888 0.234 0.373
Ca 0.985 0.923 0.008
Ca 0.269 0.386 0.699
Sc 0.098 0.574 0.327
Sc 0.297 0.196 0.430
Sc 0.233 0.801 0.710
Sc 0.243 0.840 0.383
Cr 0.689 0.694 0.265
Cr 0.631 0.121 0.186
Cr 0.638 0.099 0.703
Cr 0.377 0.027 0.006
S 0.710 0.799 0.773
S 0.682 0.549 0.674
S 0.864 0.424 0.974
S 0.746 0.758 0.597
S 0.924 0.630 0.904
S 0.892 0.377 0.799
F 0.550 0.807 0.088
F 0.756 0.041 0.866
F 0.879 0.717 0.164
F 0.173 0.653 0.126
F 0.820 0.101 0.086
F 0.673 0.886 0.277
F 0.075 0.823 0.261
F 0.248 0.919 0.983
F 0.233 0.038 0.610
F 0.056 0.870 0.818
F 0.168 0.349 0.528
F 0.295 0.982 0.186
F 0.385 0.797 0.545
F 0.701 0.499 0.252
F 0.442 0.131 0.298
F 0.536 0.320 0.660
F 0.867 0.575 0.413
F 0.808 0.143 0.586
F 0.760 0.102 0.331
F 0.159 0.086 0.361
F 0.343 0.418 0.327
F 0.401 0.709 0.868
F 0.504 0.128 0.550
F 0.484 0.690 0.351
F 0.562 0.349 0.108
F 0.214 0.229 0.917
F 0.509 0.133 0.036
F 0.448 0.074 0.817
F 0.081 0.854 0.536
F 0.224 0.604 0.474
F 0.256 0.572 0.762
F 0.071 0.379 0.305
Ca has 5 to 7 F at 2.14–2.53 Å; Sc has 6 to 8 F at 1.95–2.26 Å; Cr has 6 S/F at 1.84–2.52 Å; S–S contacts of 2.04–2.08 Å.

The lowest states of the two searches for Ca2Sc2CrS2F12, in the potential:
group  atoms  Å³/atom  meV/atom
P1        38    14.68       0.0
P1        38    14.65       0.3
P1        38    14.08       0.5
P1        38    14.38       1.8
P1        38    14.13       4.2
P1        38    13.97       4.7
P-1       19    14.42       9.4
P1        38    14.46      22.6
P1        19    14.48      34.1
P1        19    14.81      41.3
P1        38    14.89      43.5
P1        38    16.00      44.1

The lowest of them:
P1; a 5.782, b 7.415, c 13.356, α 94.2, β 102.2, γ 90.7
Ca 0.848 0.713 0.768
Ca 0.078 0.786 0.068
Ca 0.871 0.239 0.757
Ca 0.990 0.278 0.049
Sc 0.255 0.449 0.645
Sc 0.500 0.545 0.946
Sc 0.361 0.979 0.657
Sc 0.428 0.006 0.953
Cr 0.157 0.411 0.347
Cr 0.164 0.912 0.363
S 0.571 0.021 0.324
S 0.803 0.877 0.419
S 0.743 0.442 0.292
S 0.602 0.299 0.388
F 0.919 0.480 0.660
F 0.510 0.263 0.649
F 0.122 0.811 0.683
F 0.573 0.772 0.873
F 0.168 0.442 0.495
F 0.751 0.467 0.850
F 0.165 0.388 0.208
F 0.716 0.964 0.695
F 0.247 0.663 0.360
F 0.484 0.656 0.657
F 0.808 0.559 0.050
F 0.467 0.776 0.043
F 0.442 0.074 0.807
F 0.277 0.066 0.075
F 0.278 0.468 0.802
F 0.559 0.278 0.977
F 0.322 0.945 0.507
F 0.098 0.163 0.899
F 0.040 0.876 0.222
F 0.111 0.176 0.647
F 0.097 0.161 0.357
F 0.130 0.821 0.901
F 0.788 0.004 0.020
F 0.215 0.501 0.004
Ca has 6 or 7 F at 2.17–2.48 Å; Sc has 6 to 8 F at 1.95–2.29 Å; Cr has 6 S/F at 1.86–2.67 Å; S–S contacts of 2.02–2.17 Å.

The lowest states of the two searches for Ca2ScCrS2F9, in the potential:
group  atoms  Å³/atom  meV/atom
P1        30    14.96       0.0
P1        30    14.86      22.0
P1        30    14.80      26.4
P1        30    15.01      27.4
P1        30    15.16      28.7
P1        30    14.91      29.4
P1        30    14.80      30.2
P1        30    14.83      30.2
P1        30    14.92      31.6
P1        30    14.81      31.8
P1        30    14.81      32.5
P1        30    14.99      33.0

The lowest of them:
P1; a 6.761, b 7.706, c 9.616, α 100.9, β 104.6, γ 105.6
Ca 0.382 0.153 0.395
Ca 0.685 0.426 0.148
Ca 0.392 0.657 0.348
Ca 0.698 0.931 0.137
Sc 0.124 0.996 0.968
Sc 0.982 0.839 0.519
Cr 0.986 0.329 0.489
Cr 0.116 0.493 0.974
S 0.658 0.506 0.712
S 0.741 0.348 0.854
S 0.191 0.408 0.747
S 0.460 0.635 0.782
F 0.483 0.924 0.276
F 0.059 0.544 0.163
F 0.106 0.944 0.745
F 0.837 0.243 0.274
F 0.731 0.222 0.525
F 0.244 0.417 0.445
F 0.433 0.594 0.089
F 0.042 0.094 0.471
F 0.132 0.737 0.957
F 0.505 0.399 0.304
F 0.102 0.019 0.178
F 0.139 0.263 0.004
F 0.816 0.745 0.291
F 0.811 0.938 0.932
F 0.696 0.801 0.537
F 0.263 0.870 0.474
F 0.457 0.097 0.041
F 0.953 0.568 0.498
Ca has 7 S/F at 2.16–2.92 Å; Sc has 6 F at 1.94–2.08 Å; Cr has 6 S/F at 1.85–2.38 Å; S–S contacts of 2.04–2.06 Å.

The lowest states of the two searches for CaScCrSF9, in the potential:
group  atoms  Å³/atom  meV/atom
P1        26    14.71       0.0
P1        26    14.66       0.9
P1        26    14.93       1.4
P1        26    14.72       1.5
P1        26    14.79       1.9
P1        26    14.76       4.6
P1        26    14.25       5.2
P1        26    14.68       5.3
P1        26    14.53       5.4
P1        26    14.24       5.6
P1        26    14.13       5.7
P1        26    14.72       7.3

The lowest of them:
P1; a 6.678, b 7.565, c 8.107, α 88.0, β 86.6, γ 69.4
Ca 0.705 0.235 0.280
Ca 0.035 0.422 0.506
Sc 0.250 0.021 0.183
Sc 0.754 0.225 0.778
Cr 0.402 0.617 0.517
Cr 0.335 0.007 0.797
S 0.944 0.681 0.953
S 0.220 0.552 0.996
F 0.243 0.190 0.968
F 0.659 0.309 0.009
F 0.795 0.679 0.111
F 0.118 0.666 0.595
F 0.049 0.269 0.270
F 0.362 0.437 0.377
F 0.044 0.013 0.810
F 0.614 0.023 0.803
F 0.278 0.169 0.616
F 0.489 0.426 0.688
F 0.504 0.063 0.251
F 0.889 0.421 0.761
F 0.312 0.806 0.348
F 0.838 0.182 0.537
F 0.387 0.841 0.991
F 0.449 0.793 0.659
F 0.688 0.538 0.421
F 0.972 0.984 0.163
Ca has 7 F at 2.20–2.58 Å; Sc has 6 F at 1.95–2.12 Å; Cr has 6 F at 1.85–1.94 Å; S–F contacts of 1.58 Å; S–S contacts of 1.81 Å.

The lowest states of the two searches for Ca3Sc3Cr2S3F21, in the potential:
group  atoms  Å³/atom  meV/atom
P1        32    14.18       0.0
P1        32    14.30       0.9
P1        32    14.37       1.6
P1        32    14.04       1.9
P1        64    14.22       2.7
P1        32    14.22       2.9
P1        32    14.40      28.2
P1        32    14.42      31.0
P1        32    14.00      36.5
P1        32    14.45      37.2
P1        64    15.22      38.4
P1        32    14.78      38.5

The lowest of them:
P1; a 4.763, b 5.528, c 17.490, α 81.8, β 84.4, γ 88.1
Ca 0.955 0.832 0.187
Ca 0.861 0.041 0.390
Ca 0.826 0.403 0.556
Sc 0.817 0.578 0.755
Sc 0.396 0.337 0.204
Sc 0.226 0.084 0.757
Cr 0.413 0.546 0.366
Cr 0.370 0.866 0.589
S 0.727 0.906 0.995
S 0.405 0.127 0.949
S 0.032 0.141 0.026
F 0.539 0.035 0.165
F 0.115 0.081 0.540
F 0.589 0.386 0.452
F 0.256 0.623 0.267
F 0.091 0.373 0.405
F 0.971 0.288 0.826
F 0.631 0.650 0.647
F 0.101 0.835 0.682
F 0.502 0.129 0.637
F 0.545 0.265 0.316
F 0.730 0.740 0.321
F 0.660 0.864 0.507
F 0.227 0.594 0.557
F 0.070 0.127 0.256
F 0.758 0.490 0.180
F 0.552 0.857 0.776
F 0.028 0.786 0.820
F 0.480 0.357 0.772
F 0.003 0.328 0.686
F 0.263 0.827 0.403
F 0.253 0.564 0.122
Ca has 6 or 7 S/F at 2.16–3.08 Å; Sc has 6 or 7 F at 1.93–2.35 Å; Cr has 6 F at 1.85–1.96 Å; S–S contacts of 2.08–2.13 Å.
